# A search for the first decomposition for S1: CeV3SbF20

Its self-consistent runs, the preliminary ones and those for corrections included. Energies and band edges depend on the cutoff and k-points, and different programs and functionals share no zero
| Program | Functional | Cutoff (eV) | Cell | Å³/atom | k-points | Energy (eV) | Pressure (GPa) | Largest force (eV/Å) |
| --- | --- | --- | --- | --- | --- | --- | --- | --- |
| VASP | r2scan+rvv10 (spin) | 500 | Sb1F5 | 14.772 | 11 | −53.83589 |  | 0.1006 |
| VASP | r2scan+rvv10 | 600 | Sb1F5 | 13.246 | 9 | −53.86921 | −0.037 | 0.0068 |
| VASP | r2scan+rvv10 | 600 | Sb1F5 | 13.246 | 42 | −53.87094 | 0.016 | 0.0086 |
| VASP | r2scan+rvv10 (spin) | 500 | Sb16F64 | 15.546 | 4 | −784.14560 |  | 0.1457 |
| VASP | r2scan+rvv10 | 600 | Sb16F64 | 15.085 | 3 | −783.97351 | 0.046 | 0.0108 |
| VASP | r2scan+rvv10 | 600 | Sb16F64 | 15.085 | 9 | −783.97576 | 0.038 | 0.0107 |
| VASP | r2scan+rvv10 (spin) | 500 | V2F8 | 12.833 | 16 | −85.36349 |  | 0.4376 |
| VASP | r2scan+rvv10 (spin) | 600 | V2F8 | 11.939 | 10 | −85.44828 | 0.031 | 0.0085 |
| VASP | r2scan+rvv10 | 500 | V2F8 | 11.939 | 16 | −84.23729 |  | 0.2111 |
| VASP | r2scan+rvv10 (spin) | 500 | V2F8 | 11.939 | 16 | −85.43526 |  | 0.0110 |
| VASP | r2scan+rvv10 (spin) | 500 | V2F8 | 11.939 | 16 | −85.44692 |  | 0.0308 |
| VASP | r2scan+rvv10 (spin) | 500 | V4F16 | 11.939 | 8 | −170.87920 |  | 0.0230 |
| VASP | r2scan+rvv10 (spin) | 500 | V2F8 | 11.939 | 16 | −85.42978 |  | 0.0276 |
| VASP | r2scan+rvv10 (spin) | 500 | V4F16 | 11.939 | 8 | −170.90248 |  | 0.0382 |
| VASP | r2scan+rvv10 (spin) | 500 | V4F16 | 11.939 | 10 | −170.87105 |  | 0.0351 |
| VASP | r2scan+rvv10 (spin) | 500 | V2F8 | 11.939 | 16 | −85.43452 |  | 0.0120 |
| VASP | r2scan+rvv10 (spin) | 600 | V4F16 | 11.939 | 30 | −170.92324 | −0.018 | 0.0387 |
| VASP | r2scan+rvv10 (spin) | 500 | Sb8F28 | 15.848 | 6 | −371.42206 |  | 0.1195 |
| VASP | r2scan+rvv10 | 600 | Sb8F28 | 14.761 | 4 | −371.53542 | −0.052 | 0.0288 |
| VASP | r2scan+rvv10 | 600 | Sb8F28 | 14.761 | 17 | −371.53359 | 0.003 | 0.0309 |
